# Searches of neighbouring compositions: K2AgPb3AuO6

DFT here is VASP in r²SCAN+rVV10. “The potential” is a learned interatomic potential.

K2Ag2Pb3O6, as DFT relaxed it:
C2/m; a 6.553, b 12.297, c 5.967, α 90.0, β 100.0, γ 90.0
K 2b 0.500 0.000 0.000
K 2d 0.500 0.000 0.500
Ag 4f 0.250 0.750 0.500
Pb 2c 0.000 0.000 0.500
Pb 4g 0.000 0.854 0.000
O 8j 0.710 0.617 0.694
O 4i 0.838 0.000 0.805
K has 6 O at 2.61–2.79 Å; Ag has 2 O at 2.05 Å; Pb has 4 or 6 O at 2.18–2.50 Å.

The relaxation of K2Ag2Pb3O6 on the coarser k-mesh, printed by the script:
step   energy/eV  volume/Å³  force/(eV/Å)  pressure/GPa  cycles
   1  -269.05067     235.39        0.4466         1.369      11
   2  -269.04351    240.126        0.4531         0.395      16
   3  -269.08406    236.742        0.0245         0.023      11
   4   -269.0843    236.726        0.0047        -0.021      16

VASP's OSZICAR for K2Ag2Pb3O6, on the final 4×4×4 k-mesh:
       N       E                     dE             d eps       ncg     rms          rms(c)
DAV:   1    -0.270034173066E+03   -0.27003E+03   -0.77283E+00  6944   0.446E+01    0.604E+00
DAV:   2    -0.269037957793E+03    0.99622E+00   -0.35598E+00  6400   0.305E+01    0.106E+00
DAV:   3    -0.269091873653E+03   -0.53916E-01   -0.70172E-01  7464   0.574E+00    0.821E-01
DAV:   4    -0.269086577431E+03    0.52962E-02   -0.57805E-02  7480   0.362E+00    0.328E-01
DAV:   5    -0.269085441283E+03    0.11361E-02   -0.13687E-02  7672   0.135E+00    0.122E-01
DAV:   6    -0.269085607871E+03   -0.16659E-03   -0.28749E-03  7632   0.441E-01    0.713E-02
DAV:   7    -0.269085616653E+03   -0.87816E-05   -0.19696E-04  7136   0.156E-01    0.466E-02
DAV:   8    -0.269085618326E+03   -0.16731E-05   -0.49006E-05  6360   0.564E-02    0.139E-02
DAV:   9    -0.269085621513E+03   -0.31874E-05   -0.46380E-06  3448   0.337E-02
   1 F= -.26908562E+03 E0= -.26908562E+03  d E =-.944050E-64

K2Pb3Au2O6, as DFT relaxed it:
C2/m; a 6.635, b 12.131, c 5.927, α 90.0, β 99.8, γ 90.0
K 2a 0.000 0.000 0.000
K 2c 0.000 0.000 0.500
Pb 2d 0.500 0.000 0.500
Pb 4g 0.500 0.850 0.000
Au 4f 0.250 0.750 0.500
O 8j 0.786 0.618 0.306
O 4i 0.342 0.000 0.805
K has 6 O at 2.65–2.78 Å; Pb has 4 or 6 O at 2.19–2.52 Å; Au has 2 O at 2.01 Å.

The relaxation of K2Pb3Au2O6 on the coarser k-mesh, printed by the script:
step   energy/eV  volume/Å³  force/(eV/Å)  pressure/GPa  cycles
   1  -330.50907    232.223         0.377         1.826      10
   2  -330.51355    236.897        0.3724         0.734      13
   3  -330.54657    235.173        0.0232         0.033      11
   4  -330.54678    235.062        0.0032         0.027      13

VASP's OSZICAR for K2Pb3Au2O6, on the final 4×4×4 k-mesh:
       N       E                     dE             d eps       ncg     rms          rms(c)
DAV:   1    -0.330913131894E+03   -0.33091E+03   -0.48263E+00  6328   0.410E+01    0.132E+01
DAV:   2    -0.330548884156E+03    0.36425E+00   -0.90449E-01  7024   0.194E+01    0.484E+00
DAV:   3    -0.330554351450E+03   -0.54673E-02   -0.35920E-01  7584   0.651E+00    0.107E+00
DAV:   4    -0.330549395268E+03    0.49562E-02   -0.44867E-02  7760   0.287E+00    0.962E-01
DAV:   5    -0.330549703935E+03   -0.30867E-03   -0.11281E-02  7680   0.790E-01    0.197E-01
DAV:   6    -0.330549475118E+03    0.22882E-03   -0.17285E-03  7192   0.700E-01    0.553E-02
DAV:   7    -0.330549498542E+03   -0.23424E-04   -0.30248E-04  6688   0.190E-01    0.270E-02
DAV:   8    -0.330549501425E+03   -0.28827E-05   -0.19831E-05  5024   0.743E-02
   1 F= -.33054950E+03 E0= -.33054950E+03  d E =-.315824E-44

K4Ag3Pb6AuO12, as DFT relaxed it:
P1; a 6.611, b 9.232, c 9.449, α 118.1, β 99.1, γ 101.8
K 0.197 0.658 0.665
K 0.090 0.261 0.345
K 0.179 0.351 0.802
K 0.111 0.568 0.206
Ag 0.082 0.044 0.917
Ag 0.143 0.958 0.504
Ag 0.640 0.960 0.007
Pb 0.641 0.718 0.165
Pb 0.664 0.804 0.559
Pb 0.550 0.355 0.248
Pb 0.735 0.565 0.758
Pb 0.624 0.113 0.451
Pb 0.647 0.202 0.845
Au 0.211 0.875 0.092
O 0.252 0.304 0.072
O 0.771 0.992 0.245
O 0.819 0.087 0.653
O 0.863 0.737 0.381
O 0.895 0.786 0.728
O 0.842 0.369 0.559
O 0.445 0.547 0.453
O 0.387 0.126 0.275
O 0.424 0.179 0.627
O 0.473 0.831 0.361
O 0.517 0.930 0.768
O 0.049 0.623 0.931
K has 4 or 5 O at 2.53–3.06 Å; Ag has 2 O at 2.06–2.14 Å; Pb has 3 or 6 O at 2.12–2.31 Å; Au has 2 O at 2.00–2.05 Å.

The relaxation of K4Ag3Pb6AuO12 on the coarser k-mesh, printed by the script:
step   energy/eV  volume/Å³  force/(eV/Å)  pressure/GPa  cycles
   1  -568.25155    473.983        0.4862         1.447       9
   2  -568.23949    483.516        0.4852         0.774      12
   3  -568.31964     476.08        0.0444        -0.026      13
   4  -568.32084    475.653        0.0201         0.001      12

VASP's OSZICAR for K4Ag3Pb6AuO12, on the final 4×3×3 k-mesh:
       N       E                     dE             d eps       ncg     rms          rms(c)
DAV:   1    -0.568380691468E+03   -0.56838E+03   -0.55244E+00 10024   0.185E+01    0.386E+00
DAV:   2    -0.568323090518E+03    0.57601E-01   -0.57980E-01 11376   0.745E+00    0.271E+00
DAV:   3    -0.568323264234E+03   -0.17372E-03   -0.10094E-01 11432   0.236E+00    0.149E+00
DAV:   4    -0.568324081281E+03   -0.81705E-03   -0.18937E-02 10848   0.140E+00    0.235E-01
DAV:   5    -0.568323785687E+03    0.29559E-03   -0.29286E-03 10848   0.657E-01    0.116E-01
DAV:   6    -0.568323849981E+03   -0.64294E-04   -0.75185E-04 12048   0.164E-01    0.900E-02
DAV:   7    -0.568323860828E+03   -0.10847E-04   -0.83360E-05  9432   0.905E-02    0.293E-02
DAV:   8    -0.568323861213E+03   -0.38509E-06   -0.28307E-05  6280   0.482E-02
   1 F= -.56832386E+03 E0= -.56832386E+03  d E =-.579259E-47

PbO, as DFT relaxed it:
P4/nmm (origin choice 1); a 3.985, b 3.985, c 5.025, α 90.0, β 90.0, γ 90.0
Pb 2c 0.500 0.000 0.236
O 2a 0.500 0.500 0.000
Pb has 4 O at 2.32 Å.

The relaxation of PbO on the coarser k-mesh, printed by the script:
step   energy/eV  volume/Å³  force/(eV/Å)  pressure/GPa  cycles
   1  -127.69711     84.921        0.1228        -0.824       8
   2   -127.7068     83.228        0.1306        -0.402      10
   3  -127.71627     79.609        0.0481         0.247      10
   4  -127.71657     79.813        0.0018         0.007      11

VASP's OSZICAR for PbO, on the final 6×6×5 k-mesh:
       N       E                     dE             d eps       ncg     rms          rms(c)
DAV:   1    -0.127782765850E+03   -0.12778E+03   -0.16720E+00  4128   0.115E+01    0.154E+00
DAV:   2    -0.127721828170E+03    0.60938E-01   -0.56727E-01  5248   0.476E+00    0.696E-01
DAV:   3    -0.127719608902E+03    0.22193E-02   -0.31322E-02  4032   0.145E+00    0.335E-01
DAV:   4    -0.127719691566E+03   -0.82664E-04   -0.67646E-03  4784   0.773E-01    0.940E-02
DAV:   5    -0.127719535571E+03    0.15599E-03   -0.10456E-03  4816   0.357E-01    0.335E-02
DAV:   6    -0.127719552179E+03   -0.16608E-04   -0.11076E-04  4112   0.795E-02    0.119E-02
DAV:   7    -0.127719550937E+03    0.12423E-05   -0.59169E-06  4224   0.252E-02    0.138E-03
DAV:   8    -0.127719551581E+03   -0.64452E-06   -0.41376E-07  2656   0.421E-03
   1 F= -.12771955E+03 E0= -.12771955E+03  d E =-.124614E-24

Ag, as DFT relaxed it:
Fm-3m; a 4.077, b 4.077, c 4.077, α 90.0, β 90.0, γ 90.0
Ag 4a 0.000 0.000 0.000
Ag has 12 neighbours at 2.88 Å.

The relaxation of Ag on the coarser k-mesh, printed by the script:
step  energy/eV  volume/Å³  force/(eV/Å)  pressure/GPa  cycles
   1  -18.77805     17.445             0        -3.073       8
   2  -18.78303     16.865             0         0.526      11
   3  -18.78316     16.947             0        -0.042      11

VASP's OSZICAR for Ag, on the final 14×14×14 k-mesh:
       N       E                     dE             d eps       ncg     rms          rms(c)
DAV:   1    -0.187787582060E+02   -0.18779E+02   -0.31800E-01  8416   0.785E+00    0.956E-01
DAV:   2    -0.187648945423E+02    0.13864E-01   -0.16032E-02  7904   0.272E+00    0.458E-01
DAV:   3    -0.187645591270E+02    0.33542E-03   -0.11151E-03  6632   0.341E-01    0.224E-01
DAV:   4    -0.187640734386E+02    0.48569E-03   -0.45088E-04  7256   0.281E-01    0.179E-02
DAV:   5    -0.187640851559E+02   -0.11717E-04   -0.10722E-05  6832   0.247E-02    0.825E-03
DAV:   6    -0.187640864264E+02   -0.12705E-05   -0.80775E-07  6624   0.837E-03    0.156E-03
DAV:   7    -0.187640862530E+02    0.17341E-06   -0.16394E-07  5544   0.361E-03
   1 F= -.18764086E+02 E0= -.18763301E+02  d E =-.157020E-02

Au, as DFT relaxed it:
Fm-3m; a 4.103, b 4.103, c 4.103, α 90.0, β 90.0, γ 90.0
Au 4a 0.000 0.000 0.000
Au has 12 neighbours at 2.90 Å.

The relaxation of Au on the coarser k-mesh, printed by the script:
step  energy/eV  volume/Å³  force/(eV/Å)  pressure/GPa  cycles
   1  -49.44808     17.814             0        -4.764       7
   2   -49.4564       17.2             0         0.627       9
   3  -49.45652     17.269             0        -0.062       9

VASP's OSZICAR for Au, on the final 14×14×14 k-mesh:
       N       E                     dE             d eps       ncg     rms          rms(c)
DAV:   1    -0.494419856696E+02   -0.49442E+02   -0.60249E-01  8016   0.127E+01    0.533E+00
DAV:   2    -0.494280566751E+02    0.13929E-01   -0.92174E-03  7936   0.187E+00    0.357E+00
DAV:   3    -0.494274265425E+02    0.63013E-03   -0.34080E-03  8000   0.833E-01    0.691E-01
DAV:   4    -0.494273156672E+02    0.11088E-03   -0.28214E-04  7056   0.447E-01    0.311E-02
DAV:   5    -0.494273254912E+02   -0.98240E-05   -0.14296E-05  6832   0.396E-02    0.165E-02
DAV:   6    -0.494273277591E+02   -0.22679E-05   -0.38462E-07  6344   0.146E-02    0.124E-03
DAV:   7    -0.494273278215E+02   -0.62418E-07   -0.82540E-08  3888   0.271E-03
   1 F= -.49427328E+02 E0= -.49426744E+02  d E =-.116860E-02

Ag3Au, as DFT relaxed it:
I4/mmm; a 4.067, b 4.067, c 8.254, α 90.0, β 90.0, γ 90.0
Ag 4d 0.000 0.500 0.750
Ag 2b 0.500 0.500 0.000
Au 2a 0.000 0.000 0.000
Ag has 12 neighbours at 2.88–2.90 Å; Au has 12 neighbours at 2.88–2.90 Å.

The relaxation of Ag3Au on the coarser k-mesh, printed by the script:
step   energy/eV  volume/Å³  force/(eV/Å)  pressure/GPa  cycles
   1   -105.9473      70.27             0        -3.285       9
   2  -105.97078     67.986             0         0.476      12
   3  -105.97116     68.267             0        -0.045      13

VASP's OSZICAR for Ag3Au, on the final 9×9×8 k-mesh:
       N       E                     dE             d eps       ncg     rms          rms(c)
DAV:   1    -0.105997704439E+03   -0.10600E+03   -0.14265E+00 27380   0.124E+01    0.301E+00
DAV:   2    -0.105958759537E+03    0.38945E-01   -0.15976E-01 34851   0.606E+00    0.252E+00
DAV:   3    -0.105958104088E+03    0.65545E-03   -0.16420E-02 31958   0.125E+00    0.133E+00
DAV:   4    -0.105957229162E+03    0.87493E-03   -0.23528E-03 27787   0.984E-01    0.476E-02
DAV:   5    -0.105957220164E+03    0.89986E-05   -0.36578E-04 33822   0.431E-01    0.408E-02
DAV:   6    -0.105957241784E+03   -0.21620E-04   -0.75698E-05 36118   0.116E-01    0.271E-02
DAV:   7    -0.105957256456E+03   -0.14672E-04   -0.85709E-06 26279   0.570E-02    0.328E-03
DAV:   8    -0.105957258666E+03   -0.22101E-05   -0.59477E-07 12765   0.224E-02    0.144E-03
DAV:   9    -0.105957258320E+03    0.34658E-06   -0.55513E-07 11873   0.101E-02
   1 F= -.10595726E+03 E0= -.10595467E+03  d E =-.517677E-02

The lowest states of the two searches for K2Ag2Pb3O6, in the potential:
group  atoms  Å³/atom  meV/atom
C2/m      13    18.11       0.0
P1        13    16.73      22.8
P1        13    16.73      22.8
P-1       52    19.58      25.4
P-1       26    19.56      25.4
C2        13    18.05      26.9
P1        26    17.15      27.4
P-1       26    19.28      28.2
P1        26    17.07      29.1
P1        13    17.22      32.4
P1        26    16.92      33.1
P1        26    16.98      33.4

The lowest of them:
C2/m; a 6.546, b 12.279, c 5.947, α 90.0, β 100.0, γ 90.0
K 2b 0.500 0.000 0.000
K 2d 0.500 0.000 0.500
Ag 4f 0.250 0.750 0.500
Pb 2c 0.000 0.000 0.500
Pb 4g 0.000 0.856 0.000
O 8j 0.706 0.616 0.693
O 4i 0.839 0.000 0.806
K has 6 O at 2.61–2.80 Å; Ag has 2 O at 2.05 Å; Pb has 4 or 6 O at 2.15–2.47 Å.

The lowest states of the two searches for K2Pb3Au2O6, in the potential:
group  atoms  Å³/atom  meV/atom
C2/m      13    17.86       0.0
C2/m      13    17.86       0.0
P1        26    18.27      27.1
P-1       13    19.11      37.2
P-1       13    19.11      37.2
P21       26    18.87      39.6
P-1       26    17.58      40.0
P1        26    18.94      43.7
P1        26    18.36      43.8
P1        13    18.82      45.9
P1        13    18.82      45.9
P-1       13    17.93      46.2

The lowest of them:
C2/m; a 6.611, b 12.095, c 5.895, α 90.0, β 99.8, γ 90.0
K 2a 0.000 0.000 0.000
K 2c 0.000 0.000 0.500
Pb 2d 0.500 0.000 0.500
Pb 4g 0.500 0.851 0.000
Au 4f 0.250 0.750 0.500
O 8j 0.790 0.617 0.308
O 4i 0.343 0.000 0.805
K has 6 O at 2.64–2.79 Å; Pb has 4 or 6 O at 2.16–2.50 Å; Au has 2 O at 2.01 Å.

The lowest states of the two searches for K4Ag3Pb6AuO12, in the potential:
group  atoms  Å³/atom  meV/atom
P1        26    18.23       0.0
P1        52    18.27       4.0
P1        52    18.09       4.7
P1        52    18.01       7.0
P1        26    17.90      12.7
P1        52    18.31      14.0
P1        52    17.71      21.9
P1        52    17.65      22.0
P1        26    17.77      24.7
P1        52    17.56      25.4
P1        26    17.49      28.8
P1        26    17.46      29.1

The lowest of them:
P1; a 6.631, b 9.192, c 9.440, α 118.2, β 98.9, γ 102.0
K 0.201 0.657 0.665
K 0.085 0.261 0.342
K 0.182 0.351 0.804
K 0.109 0.570 0.205
Ag 0.081 0.041 0.913
Ag 0.143 0.958 0.504
Ag 0.636 0.960 0.007
Pb 0.641 0.720 0.168
Pb 0.666 0.803 0.558
Pb 0.542 0.353 0.246
Pb 0.744 0.567 0.760
Pb 0.622 0.113 0.452
Pb 0.649 0.199 0.842
Au 0.214 0.877 0.095
O 0.245 0.303 0.075
O 0.766 0.993 0.248
O 0.817 0.086 0.651
O 0.860 0.738 0.380
O 0.895 0.782 0.722
O 0.842 0.366 0.560
O 0.445 0.550 0.452
O 0.387 0.129 0.281
O 0.428 0.178 0.628
O 0.475 0.832 0.363
O 0.522 0.928 0.766
O 0.055 0.626 0.929
K has 5 O at 2.54–3.07 Å; Ag has 2 O at 2.06–2.15 Å; Pb has 3 or 6 O at 2.10–2.30 Å; Au has 2 O at 1.99–2.05 Å.

The lowest states of the two searches for K4AgPb6Au3O12, in the potential:
group  atoms  Å³/atom  meV/atom
P1        26    17.86       0.0
P1        52    17.92       8.6
P1        26    18.21       8.8
P1        52    17.94       9.2
P1        52    18.17       9.9
P1        52    18.22      10.7
P1        26    17.25      13.9
P1        26    18.27      16.2
P1        26    17.92      17.3
P1        26    18.77      17.9
P1        26    18.58      20.0
P1        26    18.74      22.5

The lowest of them:
P1; a 6.117, b 6.566, c 11.987, α 77.2, β 82.9, γ 84.1
K 0.938 0.837 0.218
K 0.385 0.071 0.310
K 0.086 0.394 0.782
K 0.728 0.144 0.729
Ag 0.497 0.615 0.760
Pb 0.487 0.569 0.188
Pb 0.300 0.569 0.482
Pb 0.231 0.857 0.941
Pb 0.848 0.353 0.420
Pb 0.553 0.185 0.012
Pb 0.817 0.776 0.545
Au 0.004 0.333 0.113
Au 0.764 0.704 0.933
Au 0.342 0.015 0.597
O 0.706 0.214 0.156
O 0.090 0.841 0.417
O 0.846 0.974 0.966
O 0.261 0.715 0.637
O 0.344 0.907 0.102
O 0.220 0.462 0.335
O 0.384 0.152 0.878
O 0.967 0.445 0.566
O 0.311 0.427 0.076
O 0.635 0.672 0.413
O 0.700 0.444 0.885
O 0.476 0.292 0.561
K has 4 to 6 O at 2.51–3.06 Å; Ag has 2 O at 2.11–2.14 Å; Pb has 3 to 6 O at 2.08–2.65 Å; Au has 2 O at 2.00–2.02 Å.
